# Charges and bonding: CsAlSnAs2, polymorph F2

Calculated with VASP (r²SCAN+rVV10, r²SCAN and HSE06).

The nominal charges in CsAlSnAs2 are Cs +1, Al +3, Sn +2 and As -3.

Charges and bonding of CsAlSnAs2 in polymorph F2
Orderings: F2-5 (P-1), 40 atoms, standing for 52% of the weight at 300 K; F2-1 (P21/m), 20 atoms, standing for 44% of the weight at 300 K
Each share includes any other orderings that were assigned to it
Method: Bader basins of the density in r²SCAN with rVV10, by critic2
Means are weighted over the orderings

Bader charges (e) and basin volumes (Å³), as each element's mean (± is the change with lighter settings and to HSE06, and at least 0.01)
Cs: +0.75 ± 0.01, nominal charge +1, volume 38.7
Al: +1.86 ± 0.02, nominal charge +3, volume 9.2
Sn: +0.22 ± 0.02, nominal charge +2, volume 29.9, sites from +0.20 to +0.24
As: -1.42 ± 0.01, nominal charge -3, volume 37.9, sites from -1.98 to -0.89
Nominal charges are assumed with the formula, for every polymorph alike, and need not be this structure's oxidation states

Hirshfeld charges (e), as each element's mean
Cs +0.25, Al +0.05, Sn +0.11, As -0.20

Least density on the line between neighbours (e/Å³), as a mean, with their mean distance and the ELF there
Sn–As: 0.41 at 2.67 Å, ELF 0.59
Al–As: 0.35 at 2.48 Å, ELF 0.87
Al–Sn: 0.31 at 2.72 Å, ELF 0.92
Cs–As: 0.08 at 3.64 Å, ELF 0.07
Cs–Al: 0.04 at 4.29 Å, ELF 0.03
Cs–Sn: 0.03 at 4.48 Å, ELF 0.02, only in F2-5 (P-1)
Cs–Cs: 0.02 at 4.23 Å, ELF 0.01
Only the outer shell of Al counts in this ELF, which raises it beside that element even where a bond is ionic. A high value there doesn't show covalent bonding.

Range of the smooth density's electrostatic energy at the nuclei, among each element's sites (eV; not core levels: no exchange, correlation or one-centre terms)
F2-5 (P-1): Cs 0.07, Al 0.09, Sn 0.03, As 0.72
F2-1 (P21/m): Cs 0.02, Al 0.06, Sn 0.02, As 0.70

Wall time and hardware
Rough PBE steps, only to start the orbitals (for the charges), in VASP at 600 eV, 40 atoms of F2-5 (P-1), 8 k-points, 260 bands: 812 s on 16 CPU cores (AMD EPYC)
r²SCAN+rVV10, self-consistent (for the charges), in VASP at 600 eV, 40 atoms of F2-5 (P-1), 8 k-points, 260 bands: 1214 s on 16 CPU cores (AMD EPYC)
r²SCAN+rVV10, ELF of converged orbitals (for the charges), in VASP at 600 eV, 40 atoms of F2-5 (P-1), 8 k-points, 260 bands: 35 s on 16 CPU cores (AMD EPYC)
Rough PBE steps, only to start the orbitals (for the charges' error bars), in VASP at 500 eV, 40 atoms of F2-5 (P-1), 2 k-points, 260 bands: 134 s on 16 CPU cores (AMD EPYC)
r²SCAN, self-consistent (for the charges' error bars), in VASP at 500 eV, 40 atoms of F2-5 (P-1), 2 k-points, 260 bands: 161 s on 16 CPU cores (AMD EPYC)
HSE06, self-consistent from converged r²SCAN orbitals (for the charges' error bars), in VASP at 500 eV, 40 atoms of F2-5 (P-1), 2 k-points, 264 bands: 1428 s on 16 CPU cores (AMD EPYC)
Rough PBE steps, only to start the orbitals (for the charges), in VASP at 600 eV, 20 atoms of F2-1 (P21/m), 16 k-points, 130 bands: 166 s on 16 CPU cores (AMD EPYC)
r²SCAN+rVV10, self-consistent (for the charges), in VASP at 600 eV, 20 atoms of F2-1 (P21/m), 16 k-points, 130 bands: 477 s on 16 CPU cores (AMD EPYC)
r²SCAN+rVV10, ELF of converged orbitals (for the charges), in VASP at 600 eV, 20 atoms of F2-1 (P21/m), 16 k-points, 132 bands: 13 s on 16 CPU cores (AMD EPYC)
Rough PBE steps, only to start the orbitals (for the charges' error bars), in VASP at 500 eV, 20 atoms of F2-1 (P21/m), 2 k-points, 130 bands: 30 s on 16 CPU cores (AMD EPYC)
r²SCAN, self-consistent (for the charges' error bars), in VASP at 500 eV, 20 atoms of F2-1 (P21/m), 2 k-points, 130 bands: 48 s on 16 CPU cores (AMD EPYC)
HSE06, self-consistent from converged r²SCAN orbitals (for the charges' error bars), in VASP at 500 eV, 20 atoms of F2-1 (P21/m), 2 k-points, 136 bands: 274 s on 16 CPU cores (AMD EPYC)
Bader basins in critic2, 40 atoms of F2-5 (P-1), grid 144×192×240: 37.0 s with 16 CPU threads (AMD EPYC)
Hirshfeld charges in critic2, 40 atoms of F2-5 (P-1), grid 144×192×240: 71.4 s with 16 CPU threads (AMD EPYC)
Bader basins in critic2, 20 atoms of F2-1 (P21/m), grid 72×192×240: 11.4 s with 16 CPU threads (AMD EPYC)
Hirshfeld charges in critic2, 20 atoms of F2-1 (P21/m), grid 72×192×240: 34.6 s with 16 CPU threads (AMD EPYC)
